# A comparison of methods: Sc5Sb2H21 (part 1 of 2)

The nominal charges in Sc5Sb2H21 are Sc +3, Sb +3 and H -1.

VASP's OUTCAR for polymorph S151, relaxed in r2SCAN+D3(BJ)
  FREE ENERGIE OF THE ION-ELECTRON SYSTEM (eV)
  ---------------------------------------------------
  free  energy   TOTEN  =      -409.29242981 eV
  energy  without entropy=     -409.26038130  energy(sigma->0) =     -409.27640556
 Edisp (eV)   -3.51760
  in kB      -5.67739    -5.61781    -6.31870    -0.36420    -0.07647    -0.00528
  external pressure =       -5.87 kB  Pullay stress =        0.00 kB
 VOLUME and BASIS-vectors are now :
 -----------------------------------------------------------------------------
  energy-cutoff  :      600.00
  volume of cell :      694.72
      direct lattice vectors                 reciprocal lattice vectors
     5.671809818  0.001388031 -0.001800298     0.176313807 -0.036581108 -0.017992451
     1.157709094  5.579370343  0.001142173    -0.000045988  0.179242606 -0.006689484
     2.410488985  0.819962416 21.954061018     0.000014461 -0.000012325  0.045548532
  length of vectors
     5.671810273  5.698215955 22.101212426     0.180965368  0.179367397  0.045548536

VASP's OUTCAR for polymorph S151, relaxed in r2SCAN+D4
  FREE ENERGIE OF THE ION-ELECTRON SYSTEM (eV)
  ---------------------------------------------------
  free  energy   TOTEN  =      -408.50283014 eV
  energy  without entropy=     -408.47098826  energy(sigma->0) =     -408.48690920
  Edisp (eV):   -2.70385
  in kB      -5.73457    -5.68924    -6.22066    -0.33553    -0.09012    -0.02364
  external pressure =       -5.88 kB  Pullay stress =        0.00 kB
 VOLUME and BASIS-vectors are now :
 -----------------------------------------------------------------------------
  energy-cutoff  :      600.00
  volume of cell :      701.67
      direct lattice vectors                 reciprocal lattice vectors
     5.683205948 -0.003909169 -0.001118823     0.175928504 -0.036333589 -0.017918710
     1.154820366  5.591448130  0.000471166     0.000121696  0.178819970 -0.006626143
     2.417233520  0.816425191 22.077293634     0.000008913 -0.000005658  0.045294640
  length of vectors
     5.683207403  5.709457285 22.224231420     0.180532679  0.178942734  0.045294642

VASP's OUTCAR for polymorph S151, relaxed in r2SCAN+rVV10
  FREE ENERGIE OF THE ION-ELECTRON SYSTEM (eV)
  ---------------------------------------------------
  free  energy   TOTEN  =      -400.11506380 eV
  energy  without entropy=     -400.08282973  energy(sigma->0) =     -400.09894676
  in kB      -5.72489    -5.72861    -6.53323    -0.59879    -0.01130    -0.03111
  external pressure =       -6.00 kB  Pullay stress =        0.00 kB
 VOLUME and BASIS-vectors are now :
 -----------------------------------------------------------------------------
  energy-cutoff  :      600.00
  volume of cell :      702.72
      direct lattice vectors                 reciprocal lattice vectors
     5.686028735  0.009323484 -0.000147747     0.175928492 -0.036157114 -0.017942809
     1.150069420  5.596605425 -0.001511468    -0.000293253  0.178738206 -0.006647427
     2.422572064  0.825509883 22.089707607     0.000001157  0.000011988  0.045269377
  length of vectors
     5.686036380  5.713550056 22.237479717     0.180499627  0.178862016  0.045269379

VASP's OUTCAR for polymorph S183, relaxed in r2SCAN+D3(BJ)
  FREE ENERGIE OF THE ION-ELECTRON SYSTEM (eV)
  ---------------------------------------------------
  free  energy   TOTEN  =      -409.19502726 eV
  energy  without entropy=     -409.19502726  energy(sigma->0) =     -409.19502726
 Edisp (eV)   -3.55920
  in kB      -6.05278    -6.25476    -6.30423     0.06792    -0.16967    -0.00248
  external pressure =       -6.20 kB  Pullay stress =        0.00 kB
 VOLUME and BASIS-vectors are now :
 -----------------------------------------------------------------------------
  energy-cutoff  :      600.00
  volume of cell :      678.93
      direct lattice vectors                 reciprocal lattice vectors
     5.702646956  0.002340583 -0.002547495     0.175371593 -0.033763350  0.001277450
     1.108652852  5.758383041 -0.003064620    -0.000076643  0.173668228 -0.012005911
     0.124588351  1.429415291 20.676022038     0.000021596  0.000021581  0.048363581
  length of vectors
     5.702648005  5.864136406 20.725748181     0.178596728  0.174082742  0.048363590

VASP's OUTCAR for polymorph S183, relaxed in r2SCAN+D4
  FREE ENERGIE OF THE ION-ELECTRON SYSTEM (eV)
  ---------------------------------------------------
  free  energy   TOTEN  =      -408.42130612 eV
  energy  without entropy=     -408.42130612  energy(sigma->0) =     -408.42130612
  Edisp (eV):   -2.76526
  in kB      -5.57679    -5.82035    -5.80636    -0.11917     0.03536    -0.17374
  external pressure =       -5.73 kB  Pullay stress =        0.00 kB
 VOLUME and BASIS-vectors are now :
 -----------------------------------------------------------------------------
  energy-cutoff  :      600.00
  volume of cell :      684.70
      direct lattice vectors                 reciprocal lattice vectors
     5.710632555  0.004918619  0.006424713     0.175139663 -0.033665569  0.001140709
     1.109543416  5.772163178 -0.001666673    -0.000135508  0.173267800 -0.012203169
     0.145964083  1.463283571 20.774943692    -0.000054173  0.000024312  0.048133576
  length of vectors
     5.710638288  5.877836092 20.826924635     0.178349581  0.173697053  0.048133613

VASP's OUTCAR for polymorph S183, relaxed in r2SCAN+rVV10
  FREE ENERGIE OF THE ION-ELECTRON SYSTEM (eV)
  ---------------------------------------------------
  free  energy   TOTEN  =      -399.99061563 eV
  energy  without entropy=     -399.99061563  energy(sigma->0) =     -399.99061563
  in kB      -6.89055    -6.94996    -6.96072    -0.13163    -0.07745     0.22265
  external pressure =       -6.93 kB  Pullay stress =        0.00 kB
 VOLUME and BASIS-vectors are now :
 -----------------------------------------------------------------------------
  energy-cutoff  :      600.00
  volume of cell :      692.78
      direct lattice vectors                 reciprocal lattice vectors
     5.721910264  0.000426909  0.004926126     0.174762094  0.033608949  0.002563871
    -1.111639808  5.780971886 -0.007756742    -0.000023024  0.172992634  0.011751039
    -0.033662472 -1.422750887 20.944926033    -0.000041112  0.000056161  0.047748009
  length of vectors
     5.721912400  5.886887053 20.993219853     0.177982933  0.173391289  0.047748060

VASP's OUTCAR for polymorph S11, relaxed in r2SCAN+D3(BJ)
  FREE ENERGIE OF THE ION-ELECTRON SYSTEM (eV)
  ---------------------------------------------------
  free  energy   TOTEN  =      -410.16176269 eV
  energy  without entropy=     -410.12550057  energy(sigma->0) =     -410.14363163
 Edisp (eV)   -3.59461
  in kB      -6.96290    -6.19104    -6.89208     0.24511    -0.05909    -0.08261
  external pressure =       -6.68 kB  Pullay stress =        0.00 kB
 VOLUME and BASIS-vectors are now :
 -----------------------------------------------------------------------------
  energy-cutoff  :      600.00
  volume of cell :      635.25
      direct lattice vectors                 reciprocal lattice vectors
     5.936837179 -0.000349711  0.006435163     0.168451064  0.000005531 -0.010339548
    -0.000328370  6.531525532 -0.001856099     0.000025064  0.153099383 -0.014803489
     1.005531859  1.583930170 16.382889806    -0.000066164  0.000017343  0.061041677
  length of vectors
     5.936840677  6.531525804 16.489966874     0.168768087  0.153813410  0.061041715

VASP's OUTCAR for polymorph S11, relaxed in r2SCAN+D4
  FREE ENERGIE OF THE ION-ELECTRON SYSTEM (eV)
  ---------------------------------------------------
  free  energy   TOTEN  =      -409.48044802 eV
  energy  without entropy=     -409.44383031  energy(sigma->0) =     -409.46213917
  Edisp (eV):   -2.86710
  in kB      -6.78351    -6.99602    -6.87937    -0.01653     0.03841    -0.15969
  external pressure =       -6.89 kB  Pullay stress =        0.00 kB
 VOLUME and BASIS-vectors are now :
 -----------------------------------------------------------------------------
  energy-cutoff  :      600.00
  volume of cell :      655.51
      direct lattice vectors                 reciprocal lattice vectors
     5.947435158  0.000318670 -0.018542199     0.168164435  0.000005946  0.007931820
    -0.000384860  6.540836752  0.003256239     0.000038001  0.152878264  0.014816355
    -0.794821458 -1.633072624 16.852425597     0.000185019 -0.000029533  0.059344503
  length of vectors
     5.947464071  6.540837574 16.950012267     0.168351391  0.153594562  0.059344799

VASP's OUTCAR for polymorph S11, relaxed in r2SCAN+rVV10
  FREE ENERGIE OF THE ION-ELECTRON SYSTEM (eV)
  ---------------------------------------------------
  free  energy   TOTEN  =      -400.96634678 eV
  energy  without entropy=     -400.92956256  energy(sigma->0) =     -400.94795467
  in kB      -6.19617    -6.94759    -6.64430     0.23966    -0.01929    -0.20932
  external pressure =       -6.60 kB  Pullay stress =        0.00 kB
 VOLUME and BASIS-vectors are now :
 -----------------------------------------------------------------------------
  energy-cutoff  :      600.00
  volume of cell :      654.37
      direct lattice vectors                 reciprocal lattice vectors
     5.951845599 -0.000138059 -0.021225481     0.168037978  0.000044629  0.006411762
    -0.001870728  6.551331347  0.003426949     0.000058304  0.152632714  0.015356319
    -0.639944460 -1.688313618 16.783266945     0.000212503 -0.000031109  0.059588129
  length of vectors
     5.951883447  6.551332510 16.880106076     0.168160265  0.153403277  0.059588516

VASP's OUTCAR for polymorph S19, relaxed in r2SCAN+D3(BJ)
  FREE ENERGIE OF THE ION-ELECTRON SYSTEM (eV)
  ---------------------------------------------------
  free  energy   TOTEN  =      -409.87290315 eV
  energy  without entropy=     -409.82435787  energy(sigma->0) =     -409.84863051
 Edisp (eV)   -3.48982
  in kB      -6.60749    -6.89687    -6.64841     0.00081     0.00736    -0.13690
  external pressure =       -6.72 kB  Pullay stress =        0.00 kB
 VOLUME and BASIS-vectors are now :
 -----------------------------------------------------------------------------
  energy-cutoff  :      600.00
  volume of cell :      676.10
      direct lattice vectors                 reciprocal lattice vectors
     5.931254068  0.000199843 -0.006478740     0.168602386  0.000014227  0.003641490
    -0.000470432  6.520451121 -0.003694248     0.000011738  0.153372391  0.015476932
    -0.377456232 -1.764221219 17.483262424     0.000062481  0.000032413  0.057202183
  length of vectors
     5.931257610  6.520452185 17.576103513     0.168641707  0.154151309  0.057202226

VASP's OUTCAR for polymorph S19, relaxed in r2SCAN+D4
  FREE ENERGIE OF THE ION-ELECTRON SYSTEM (eV)
  ---------------------------------------------------
  free  energy   TOTEN  =      -409.21317132 eV
  energy  without entropy=     -409.16534457  energy(sigma->0) =     -409.18925794
  Edisp (eV):   -2.81726
  in kB      -5.34278    -5.27222    -5.90664     0.14369    -0.00926     0.01535
  external pressure =       -5.51 kB  Pullay stress =        0.00 kB
 VOLUME and BASIS-vectors are now :
 -----------------------------------------------------------------------------
  energy-cutoff  :      600.00
  volume of cell :      681.83
      direct lattice vectors                 reciprocal lattice vectors
     5.938309718  0.000008143 -0.009143085     0.168403717  0.000016964  0.003656471
    -0.000641367  6.521071792 -0.000715438     0.000023516  0.153350718  0.015409789
    -0.382141185 -1.769344352 17.608237124     0.000087445  0.000006240  0.056794127
  length of vectors
     5.938316757  6.521071863 17.701034601     0.168443409  0.154123018  0.056794195

VASP's OUTCAR for polymorph S19, relaxed in r2SCAN+rVV10
  FREE ENERGIE OF THE ION-ELECTRON SYSTEM (eV)
  ---------------------------------------------------
  free  energy   TOTEN  =      -400.68877245 eV
  energy  without entropy=     -400.64012329  energy(sigma->0) =     -400.66444787
  in kB      -6.04046    -5.49399    -6.45350     0.02131     0.00202    -0.03052
  external pressure =       -6.00 kB  Pullay stress =        0.00 kB
 VOLUME and BASIS-vectors are now :
 -----------------------------------------------------------------------------
  energy-cutoff  :      600.00
  volume of cell :      680.69
      direct lattice vectors                 reciprocal lattice vectors
     5.946824905 -0.000152423 -0.006372256     0.168160881  0.000011826  0.003658405
    -0.000413320  6.528169605 -0.002104310     0.000020229  0.153187200  0.015214011
    -0.381353160 -1.741440692 17.534766437     0.000061113  0.000018388  0.057032714
  length of vectors
     5.946828321  6.528169957 17.625154748     0.168200672  0.153940848  0.057032750

VASP's OUTCAR for polymorph S377, relaxed in r2SCAN+D3(BJ)
  FREE ENERGIE OF THE ION-ELECTRON SYSTEM (eV)
  ---------------------------------------------------
  free  energy   TOTEN  =      -408.81935525 eV
  energy  without entropy=     -408.79133263  energy(sigma->0) =     -408.80534394
 Edisp (eV)   -3.46157
  in kB      -5.61847    -5.68315    -5.67752     0.01127     0.04798     0.08169
  external pressure =       -5.66 kB  Pullay stress =        0.00 kB
 VOLUME and BASIS-vectors are now :
 -----------------------------------------------------------------------------
  energy-cutoff  :      600.00
  volume of cell :      732.85
      direct lattice vectors                 reciprocal lattice vectors
     5.675519999 -0.000371017  0.004168521     0.176207561 -0.029938208 -0.019346204
     0.981744748  5.771332870  0.010724699     0.000014161  0.173274961 -0.003858321
     2.541306200  0.498035513 22.375814963    -0.000032834 -0.000077473  0.044696563
  length of vectors
     5.675521542  5.854248104 22.525171960     0.179776741  0.173317913  0.044696642

VASP's OUTCAR for polymorph S377, relaxed in r2SCAN+D4
  FREE ENERGIE OF THE ION-ELECTRON SYSTEM (eV)
  ---------------------------------------------------
  free  energy   TOTEN  =      -408.05248046 eV
  energy  without entropy=     -408.02419077  energy(sigma->0) =     -408.03833561
  Edisp (eV):   -2.66669
  in kB      -5.96441    -5.92130    -5.99705    -0.01417     0.07615    -0.03134
  external pressure =       -5.96 kB  Pullay stress =        0.00 kB
 VOLUME and BASIS-vectors are now :
 -----------------------------------------------------------------------------
  energy-cutoff  :      600.00
  volume of cell :      744.96
      direct lattice vectors                 reciprocal lattice vectors
     5.688557625 -0.000845868  0.003158326     0.175797577 -0.029845019 -0.018962857
     0.982722271  5.785314790  0.005134510     0.000027690  0.172849916 -0.003580664
     2.521371299  0.468537499 22.637277880    -0.000024533 -0.000035041  0.044178381
  length of vectors
     5.688558565  5.868188532 22.782080467     0.179318440  0.172887001  0.044178401

VASP's OUTCAR for polymorph S377, relaxed in r2SCAN+rVV10
  FREE ENERGIE OF THE ION-ELECTRON SYSTEM (eV)
  ---------------------------------------------------
  free  energy   TOTEN  =      -399.62196711 eV
  energy  without entropy=     -399.59406521  energy(sigma->0) =     -399.60801616
  in kB      -5.89469    -5.49649    -5.88109     0.03208    -0.29817    -0.08953
  external pressure =       -5.76 kB  Pullay stress =        0.00 kB
 VOLUME and BASIS-vectors are now :
 -----------------------------------------------------------------------------
  energy-cutoff  :      600.00
  volume of cell :      735.96
      direct lattice vectors                 reciprocal lattice vectors
     5.691571180  0.000377129  0.000614330     0.175702531 -0.029803466 -0.019897357
     0.982800633  5.783859717  0.015152272    -0.000011222  0.172902527 -0.002173331
     2.579605968  0.281199006 22.357873220    -0.000004820 -0.000116360  0.044728993
  length of vectors
     5.691571225  5.866784460 22.507952700     0.179319633  0.172916186  0.044729145

VASP's OUTCAR for polymorph S4, relaxed in r2SCAN+D3(BJ)
  FREE ENERGIE OF THE ION-ELECTRON SYSTEM (eV)
  ---------------------------------------------------
  free  energy   TOTEN  =      -410.17185039 eV
  energy  without entropy=     -410.13586393  energy(sigma->0) =     -410.15385716
 Edisp (eV)   -3.68519
  in kB      -6.75014    -6.74954    -6.82264     0.04081     0.00499    -0.09735
  external pressure =       -6.77 kB  Pullay stress =        0.00 kB
 VOLUME and BASIS-vectors are now :
 -----------------------------------------------------------------------------
  energy-cutoff  :      600.00
  volume of cell :      603.02
      direct lattice vectors                 reciprocal lattice vectors
     5.941364681 -0.000174598 -0.015082350     0.168302805 -0.000165456 -0.003423385
     0.006588076  6.543196986  0.007647783    -0.000036151  0.152849239 -0.016010180
     0.317133617  1.624941478 15.512605545     0.000163653 -0.000075516  0.064468268
  length of vectors
     5.941383827  6.543204772 15.600703168     0.168337699  0.153685448  0.064468520

VASP's OUTCAR for polymorph S4, relaxed in r2SCAN+D4
  FREE ENERGIE OF THE ION-ELECTRON SYSTEM (eV)
  ---------------------------------------------------
  free  energy   TOTEN  =      -409.47054208 eV
  energy  without entropy=     -409.43474248  energy(sigma->0) =     -409.45264228
  Edisp (eV):   -2.93168
  in kB      -6.85528    -6.78172    -6.96655    -0.01888     0.00952     0.04023
  external pressure =       -6.87 kB  Pullay stress =        0.00 kB
 VOLUME and BASIS-vectors are now :
 -----------------------------------------------------------------------------
  energy-cutoff  :      600.00
  volume of cell :      621.20
      direct lattice vectors                 reciprocal lattice vectors
     5.949809053  0.000354544 -0.013742816     0.168063433 -0.000107033 -0.003980467
     0.004120089  6.545707450 -0.002053037    -0.000044493  0.152767097 -0.015321619
     0.378758973  1.599695005 15.948961609     0.000144810  0.000019573  0.062694605
  length of vectors
     5.949824935  6.545709068 16.033460602     0.168110598  0.153533514  0.062694775

VASP's OUTCAR for polymorph S4, relaxed in r2SCAN+rVV10
  FREE ENERGIE OF THE ION-ELECTRON SYSTEM (eV)
  ---------------------------------------------------
  free  energy   TOTEN  =      -400.95437662 eV
  energy  without entropy=     -400.91342817  energy(sigma->0) =     -400.93390240
  in kB      -6.06429   -12.05484    -5.62612     0.00377     0.12805     0.42130
  external pressure =       -7.92 kB  Pullay stress =        0.00 kB
 VOLUME and BASIS-vectors are now :
 -----------------------------------------------------------------------------
  energy-cutoff  :      600.00
  volume of cell :      627.66
      direct lattice vectors                 reciprocal lattice vectors
     5.956640715  0.001950601 -0.029434678     0.167852412 -0.000089184 -0.005560146
     0.003305794  6.587717417 -0.005868840    -0.000124583  0.151784210 -0.015153016
     0.530560973  1.596880979 15.991220464     0.000308916  0.000055541  0.062518518
  length of vectors
     5.956713759  6.587720860 16.079510432     0.167944501  0.152538768  0.062519306

VASP's OUTCAR for polymorph S2, relaxed in r2SCAN+D3(BJ)
  FREE ENERGIE OF THE ION-ELECTRON SYSTEM (eV)
  ---------------------------------------------------
  free  energy   TOTEN  =      -410.18068256 eV
  energy  without entropy=     -410.14445723  energy(sigma->0) =     -410.16256989
 Edisp (eV)   -3.62874
  in kB      -7.23189    -7.28358    -7.19480    -0.01475    -0.01195     0.01634
  external pressure =       -7.24 kB  Pullay stress =        0.00 kB
 VOLUME and BASIS-vectors are now :
 -----------------------------------------------------------------------------
  energy-cutoff  :      600.00
  volume of cell :      621.08
      direct lattice vectors                 reciprocal lattice vectors
     5.941671310 -0.000043920  0.004597527     0.168322751 -0.000022431 -0.025765796
     0.000652955  6.536177216 -0.001424712     0.000007087  0.152992949 -0.007697851
     2.448398970  0.804635703 15.994196338    -0.000048384  0.000013635  0.062529399
  length of vectors
     5.941673089  6.536177404 16.200506555     0.170283367  0.153186486  0.062529420

VASP's OUTCAR for polymorph S2, relaxed in r2SCAN+D4
  FREE ENERGIE OF THE ION-ELECTRON SYSTEM (eV)
  ---------------------------------------------------
  free  energy   TOTEN  =      -409.49058905 eV
  energy  without entropy=     -409.45457996  energy(sigma->0) =     -409.47258451
  Edisp (eV):   -2.90768
  in kB      -7.82771    -6.81358    -7.80433     0.02373    -0.00436     0.05607
  external pressure =       -7.48 kB  Pullay stress =        0.00 kB
 VOLUME and BASIS-vectors are now :
 -----------------------------------------------------------------------------
  energy-cutoff  :      600.00
  volume of cell :      631.81
      direct lattice vectors                 reciprocal lattice vectors
     5.953977951 -0.000086282  0.003622688     0.167970404 -0.000004628 -0.025418184
     0.000005269  6.538407587 -0.001155711     0.000006859  0.152941090 -0.007630491
     2.456179528  0.809680451 16.230967298    -0.000037490  0.000010891  0.061615752
  length of vectors
     5.953979053  6.538407689 16.435714153     0.169882726  0.153131321  0.061615765

VASP's OUTCAR for polymorph S2, relaxed in r2SCAN+rVV10
  FREE ENERGIE OF THE ION-ELECTRON SYSTEM (eV)
  ---------------------------------------------------
  free  energy   TOTEN  =      -400.99496442 eV
  energy  without entropy=     -400.95851332  energy(sigma->0) =     -400.97673887
  in kB      -6.19965    -6.65522    -6.46948     0.00758    -0.00425     0.06018
  external pressure =       -6.44 kB  Pullay stress =        0.00 kB
 VOLUME and BASIS-vectors are now :
 -----------------------------------------------------------------------------
  energy-cutoff  :      600.00
  volume of cell :      626.25
      direct lattice vectors                 reciprocal lattice vectors
     5.955212437  0.000115292  0.008488775     0.167956422 -0.000017902 -0.025465521
     0.000774342  6.550987667  0.000501743     0.000008070  0.152649329 -0.007734386
     2.434507464  0.813395828 16.056085945    -0.000088798 -0.000004761  0.062295385
  length of vectors
     5.955218488  6.550987732 16.259961109     0.169875992  0.152845146  0.062295448

VASP's OUTCAR for polymorph S7, relaxed in r2SCAN+D3(BJ)
  FREE ENERGIE OF THE ION-ELECTRON SYSTEM (eV)
  ---------------------------------------------------
  free  energy   TOTEN  =      -410.00079102 eV
  energy  without entropy=     -409.97060039  energy(sigma->0) =     -409.98569571
 Edisp (eV)   -3.56753
  in kB      -6.88357    -6.72623    -6.92583     0.04933    -0.01766     0.07869
  external pressure =       -6.85 kB  Pullay stress =        0.00 kB
 VOLUME and BASIS-vectors are now :
 -----------------------------------------------------------------------------
  energy-cutoff  :      600.00
  volume of cell :      635.18
      direct lattice vectors                 reciprocal lattice vectors
     5.879702148 -0.000937581 -0.002101823     0.170066359 -0.000666830 -0.028470405
     0.023017366  6.363421631 -0.011550277     0.000018758  0.157116126 -0.017611208
     2.848714328  1.902067416 16.972084157     0.000021074  0.000106842  0.058904772
  length of vectors
     5.879702598  6.363473742 17.314291046     0.172434263  0.158100070  0.058904873

VASP's OUTCAR for polymorph S7, relaxed in r2SCAN+D4
  FREE ENERGIE OF THE ION-ELECTRON SYSTEM (eV)
  ---------------------------------------------------
  free  energy   TOTEN  =      -409.32238643 eV
  energy  without entropy=     -409.29213782  energy(sigma->0) =     -409.30726213
  Edisp (eV):   -2.86684
  in kB      -6.32194    -6.21130    -6.35495     0.01424    -0.03998     0.00669
  external pressure =       -6.30 kB  Pullay stress =        0.00 kB
 VOLUME and BASIS-vectors are now :
 -----------------------------------------------------------------------------
  energy-cutoff  :      600.00
  volume of cell :      641.99
      direct lattice vectors                 reciprocal lattice vectors
     5.888436412 -0.000584861 -0.004523076     0.169802299 -0.000615309 -0.028652738
     0.022622459  6.368731847 -0.002701032     0.000002421  0.157009848 -0.017150355
     2.894925433  1.869533078 17.115804284     0.000044873  0.000024615  0.058415255
  length of vectors
     5.888438178  6.368772598 17.459281299     0.172203887  0.157943747  0.058415278

VASP's OUTCAR for polymorph S7, relaxed in r2SCAN+rVV10
  FREE ENERGIE OF THE ION-ELECTRON SYSTEM (eV)
  ---------------------------------------------------
  free  energy   TOTEN  =      -400.82172483 eV
  energy  without entropy=     -400.79018999  energy(sigma->0) =     -400.80595741
  in kB      -6.34930    -5.27077    -6.05651    -0.06649    -0.21875    -0.21971
  external pressure =       -5.89 kB  Pullay stress =        0.00 kB
 VOLUME and BASIS-vectors are now :
 -----------------------------------------------------------------------------
  energy-cutoff  :      600.00
  volume of cell :      643.87
      direct lattice vectors                 reciprocal lattice vectors
     5.908113016 -0.000872051  0.037916761     0.169433226 -0.001204591 -0.027209551
     0.024156030  6.367599003 -0.131480221     0.000158612  0.156608520 -0.021112801
     2.760046357  2.300464275 17.084899376    -0.000374805  0.001207885  0.058429129
  length of vectors
     5.908234749  6.369002090 17.458630486     0.171608359  0.158025327  0.058442814

VASP's OUTCAR for polymorph S5, relaxed in r2SCAN+D3(BJ)
  FREE ENERGIE OF THE ION-ELECTRON SYSTEM (eV)
  ---------------------------------------------------
  free  energy   TOTEN  =      -409.99942078 eV
  energy  without entropy=     -409.96941186  energy(sigma->0) =     -409.98441632
 Edisp (eV)   -3.57155
  in kB      -6.30229    -6.24853    -6.58629     0.00270     0.14179     0.02952
  external pressure =       -6.38 kB  Pullay stress =        0.00 kB
 VOLUME and BASIS-vectors are now :
 -----------------------------------------------------------------------------
  energy-cutoff  :      600.00
  volume of cell :      633.90
      direct lattice vectors                 reciprocal lattice vectors
     5.880297454  0.000126649  0.005331542     0.170034761  0.000545998  0.027188480
    -0.020429224  6.359776536  0.000046049    -0.000014269  0.157238096  0.012002008
    -2.705811516 -1.293883722 16.947930779    -0.000053490 -0.000000599  0.058995668
  length of vectors
     5.880299872  6.359809348 17.211272722     0.172195620  0.157695489  0.058995692

VASP's OUTCAR for polymorph S5, relaxed in r2SCAN+D4
  FREE ENERGIE OF THE ION-ELECTRON SYSTEM (eV)
  ---------------------------------------------------
  free  energy   TOTEN  =      -409.32136498 eV
  energy  without entropy=     -409.29125420  energy(sigma->0) =     -409.30630959
  Edisp (eV):   -2.86617
  in kB      -6.01355    -6.09363    -6.22430    -0.01087    -0.00711    -0.04138
  external pressure =       -6.11 kB  Pullay stress =        0.00 kB
 VOLUME and BASIS-vectors are now :
 -----------------------------------------------------------------------------
  energy-cutoff  :      600.00
  volume of cell :      641.93
      direct lattice vectors                 reciprocal lattice vectors
     5.887491025  0.000854787 -0.004521710     0.169872534  0.000548400  0.027309564
    -0.020988740  6.366410649  0.002712175    -0.000013733  0.157069302  0.011811288
    -2.749377771 -1.288208718 17.127707616     0.000044848 -0.000024727  0.058390269
  length of vectors
     5.887492823  6.366445824 17.394738515     0.172054615  0.157512769  0.058390291

VASP's OUTCAR for polymorph S5, relaxed in r2SCAN+rVV10
  FREE ENERGIE OF THE ION-ELECTRON SYSTEM (eV)
  ---------------------------------------------------
  free  energy   TOTEN  =      -400.83386016 eV
  energy  without entropy=     -400.80421857  energy(sigma->0) =     -400.81903936
  in kB      -7.16504    -7.36089    -6.63924    -0.07562     0.12870     0.07568
  external pressure =       -7.06 kB  Pullay stress =        0.00 kB
 VOLUME and BASIS-vectors are now :
 -----------------------------------------------------------------------------
  energy-cutoff  :      600.00
  volume of cell :      643.19
      direct lattice vectors                 reciprocal lattice vectors
     5.901144306  0.001172988  0.003199885     0.169443995  0.000557037  0.026837924
    -0.020436802  6.379757692 -0.003385768    -0.000037806  0.156752150  0.012260245
    -2.701426277 -1.336822314 17.083479320    -0.000031746  0.000030962  0.058533488
  length of vectors
     5.901145290  6.379791324 17.347335920     0.171557139  0.157230887  0.058533505

VASP's OUTCAR for polymorph S3, relaxed in r2SCAN+D3(BJ)
  FREE ENERGIE OF THE ION-ELECTRON SYSTEM (eV)
  ---------------------------------------------------
  free  energy   TOTEN  =      -410.27493823 eV
  energy  without entropy=     -410.27493823  energy(sigma->0) =     -410.27493823
 Edisp (eV)   -3.55535
  in kB      -7.01222    -5.91233    -6.32630     0.03908     0.20213    -0.00059
  external pressure =       -6.42 kB  Pullay stress =        0.00 kB
 VOLUME and BASIS-vectors are now :
 -----------------------------------------------------------------------------
  energy-cutoff  :      600.00
  volume of cell :      645.46
      direct lattice vectors                 reciprocal lattice vectors
     6.463241961 -0.000699566 -0.005639781     0.154719847 -0.037515317  0.003200418
     1.609703915  6.638110332 -0.006977619    -0.000004201  0.150621600 -0.023498267
     0.257854859  2.346640558 15.041691151     0.000058009  0.000055805  0.066472186
  length of vectors
     6.463244460  6.830498090 15.225822924     0.159235274  0.152443547  0.066472234

VASP's OUTCAR for polymorph S3, relaxed in r2SCAN+D4
  FREE ENERGIE OF THE ION-ELECTRON SYSTEM (eV)
  ---------------------------------------------------
  free  energy   TOTEN  =      -409.65269703 eV
  energy  without entropy=     -409.65269703  energy(sigma->0) =     -409.65269703
  Edisp (eV):   -2.90104
  in kB      -5.99805    -6.27639    -5.98645    -0.00961    -0.10160    -0.10290
  external pressure =       -6.09 kB  Pullay stress =        0.00 kB
 VOLUME and BASIS-vectors are now :
 -----------------------------------------------------------------------------
  energy-cutoff  :      600.00
  volume of cell :      656.76
      direct lattice vectors                 reciprocal lattice vectors
     6.465494234 -0.000605538  0.005013888     0.154661408 -0.037423513  0.002971413
     1.611506089  6.660085329  0.002016800     0.000032145  0.150147510 -0.023317995
     0.280103973  2.368612622 15.252181306    -0.000050846 -0.000007552  0.065566499
  length of vectors
     6.465496207  6.852276449 15.437545743     0.159152442  0.151947374  0.065566519

VASP's OUTCAR for polymorph S3, relaxed in r2SCAN+rVV10
  FREE ENERGIE OF THE ION-ELECTRON SYSTEM (eV)
  ---------------------------------------------------
  free  energy   TOTEN  =      -401.09386476 eV
  energy  without entropy=     -401.09386476  energy(sigma->0) =     -401.09386476
  in kB      -6.25448    -6.16762    -6.23959     0.06544     0.03810    -0.01164
  external pressure =       -6.22 kB  Pullay stress =        0.00 kB
 VOLUME and BASIS-vectors are now :
 -----------------------------------------------------------------------------
  energy-cutoff  :      600.00
  volume of cell :      656.81
      direct lattice vectors                 reciprocal lattice vectors
     6.473245213 -0.002128635 -0.012762131     0.154475015 -0.037395027  0.002683709
     1.613866759  6.665714379 -0.013980617     0.000002621  0.149971119 -0.023684583
     0.317376244  2.403069172 15.216303543     0.000129563  0.000106429  0.065699473
  length of vectors
     6.473258143  6.858316816 15.408158963     0.158959493  0.151829826  0.065699687
